# Molecular dynamics: survival, melting and thermal motion: ZnFeNiI6, polymorph F2

The nominal charges in ZnFeNiI6 are Zn +2, Fe +2, Ni +2 and I -1.

Heating polymorph F2 (ordering F2-18, which with any orderings that it stands in for has 80% of the weight at 300 K) at 20 K/ps and zero pressure in the learned potential (216 atoms, classical nuclei, and no surface, so a crystal superheats); ± is the standard error over runs, or half the step between readings if larger; sliding layers or chains would also count as lost order and as flow
run   mean order stays under 0.25 (K)  all atoms flow (K)  run ended (K)
1     1393                             1393                1552, flowing
2     1353                             1393                1552, flowing
3     1433                             1433                1592, flowing
mean  1393 ± 23                        1406 ± 20

The melt less the crystal, both at 960 K; ± is from five blocks of 8 ps in all, doubled for their correlation, and leaves out slower swings of the melt, which may not have settled in so short a run
enthalpy, the heat of melting (meV/atom)  147 ± 9
change of volume (Å³/atom)                13.49 ± 1.22

A slab of the crystal beside its melt, which began as a third of the box, 40 ps at each temperature after 4 ps of settling; the rise is between the run's first and last 6 ps, so it misses what melted sooner and can be small where the slab has gone; ± is from the enthalpy's scatter, allowing for its correlation; only growth shows that a run is below the melting point, since a slab can stand this long above it
T (K)  enthalpy's rise (% of the heat of melting)  slab's atoms still in place, steadiest element (%)  melt on the lattice (%)
780    -3 ± 2                                      100                                                 1 to 3
880    -5 ± 3                                      50                                                  3 to 4
970    0 ± 4                                       100                                                 3 to 3
1070   1 ± 3                                       88                                                  3 to 3
1170   34 ± 5                                      2                                                   3 to 0
1270   61 ± 4                                      1                                                   2 to 4

Fixed temperatures, 50 ps each; ± is from five blocks; the enthalpy is from the crystal at rest; order is 1 at rest, and falls to 0 in a liquid but also where whole layers slide or groups turn; moves are over the last 40 ps, after settling; relaxed is the last frame at 0 K against the start
T set (K)  found (K)  enthalpy (meV/atom)  V (Å³/atom)     mean order  elements' order  atoms beyond 2 Å, 6 Å (%)  relaxed (meV/atom)
300        298        79.0 ± 0.7           33.774 ± 0.035  0.94        0.92 to 0.98     0, 0                       0.0
500        506        135.9 ± 0.7          34.070 ± 0.128  0.91        0.89 to 0.95     0, 0                       0.0
700        702        190.8 ± 1.7          34.715 ± 0.161  0.60        0.40 to 0.89     0, 0                       -0.4
875        874        241.4 ± 2.9          35.074 ± 0.097  0.48        0.29 to 0.88     0, 0                       -0.1
1075       1079       307.3 ± 3.3          35.889 ± 0.175  0.44        0.10 to 0.71     66, 0                      -0.1

Straight lines through the runs set at 300, 500, 700, 875 and 1075 K, against the temperatures found; within that range Fe's order falls from 0.97 to 0.10, I's order falls from 0.92 to 0.44 and a part of the box shifted at 1075 K
volume expansion (10⁻⁶/K)  78 ± 7
heat capacity (k/atom)     3.38 ± 0.07

Motion with no defects put in: the thermal factor B at 300 K, which is 8π² times an atom's variance along one direction, among those that kept to one site; and the moves from start to end of 40 ps at 1075 K; D is an upper limit where under two atoms went 6 Å; at 1075 K a fifth or more of every element lay over 0.7 Å from any starting site of that element once the last frame was relaxed
element  B (Å²)       atoms in B  atoms beyond 2 Å  beyond 6 Å  D (cm²/s)
Fe       1.41 ± 0.04  24          24 of 24          0           not given
Ni       1.23 ± 0.03  24          24 of 24          0           not given
Zn       2.20 ± 0.07  24          0 of 24           0           not given
I        1.56 ± 0.02  144         95 of 144         0           not given

Wall time and hardware
Molecular dynamics (heating, beside the melt, fixed temperatures, with vacancies, the melt) in the learned potential, 216 to 648 atoms, 565505 configurations: 697 s on one NVIDIA H100
